# The study of a defect in HSE06 for F1-1: AlAg10B5Se6S8

Its self-consistent runs, the preliminary ones and those for corrections included. Energies and band edges depend on the cutoff and k-points, and different programs and functionals share no zero. A gap that is reported also takes in k-points off these meshes
| Program | Functional | Cutoff (eV) | Cell | Å³/atom | k-points | Energy (eV) | Band edges on its mesh (eV) | Pressure (GPa) | Largest force (eV/Å) |
| --- | --- | --- | --- | --- | --- | --- | --- | --- | --- |
| Our DFT code | r2scan+rvv10 | 500 | Ag10Al1B5Se6S8 | 19.733 | 10 | −117456.08006 | 8.5687 9.7888 | −0.060 | 0.0704 |
| Our DFT code | r2scan+rvv10 | 500 | Ag10Al1B5Se6S8 | 19.694 | 10 | −117456.08385 | 8.6117 9.8159 | 0.002 | 0.0066 |
| Our DFT code | r2scan+rvv10 | 500 | Ag10Al1B5Se6S8 | 19.694 | 38 | −117456.08844 | 8.5743 9.8159 | 0.001 | 0.0070 |
| Our DFT code | r2scan (the frozen core as stored) | 500 | Ag10Al1B5Se6S8 | 19.694 | 10 | −117487.30078 | 8.6225 9.8579 | 1.011 | 0.0752 |
| Our DFT code | r2scan (the frozen core as stored) | 500 | Ag10Al1B5Se6S8 | 19.694 | 38 | −117487.30517 | 8.5854 9.8579 | 1.010 | 0.0744 |
| Our DFT code | r2scan (the frozen core as stored) | 500 | Ag10Al1B5Se6S8 | 19.694 | 38 | −117487.30517 | 8.5854 9.8579 |  |  |
| Our DFT code | hse06 (the frozen core as stored) | 500 | Ag10Al1B5Se6S8 | 19.694 | 6 | −117308.84169 | 8.1545 10.0164 |  |  |
| Our DFT code | r2scan (the frozen core as stored) | 500 | Ag10Al1B5Se6S8 | 19.694 | 23 | −117487.30507 | 8.5854 9.8579 | 1.010 | 0.0744 |
| VASP | r2scan | 420 | Ag10Al1B5Se6S8 | 19.694 | 23 | −416.41477 |  | 0.903 | 0.0884 |
| VASP | r2scan+rvv10 | 420 | Ag10Al1B5Se6S8 | 19.694 | 23 | −410.58564 |  | −0.027 | 0.0379 |
| Our DFT code | r2scan | 500 | Ag10Al1B5Se6S8 | 19.694 | 10 | −117487.29745 | 8.6283 9.8652 | 1.065 | 0.0615 |
| Our DFT code | r2scan | 500 | Ag10Al1B5Se6S8 | 19.694 | 38 | −117487.30185 | 8.5912 9.8652 | 1.065 | 0.0607 |
| Our DFT code | r2scan | 500 | Ag10Al1B5Se6S8 | 19.694 | 10 | −117487.29745 | 8.6283 9.8652 |  |  |
| Our DFT code | r2scan | 500 | Ag10Al1B5Se6S8 | 19.694 | 26 | −117487.30177 | 8.5912 9.8652 |  |  |

Its other runs
| Program | Run | Functional | Cutoff or basis | Atoms | k-mesh | Charge | Energy (eV) | Levels round the gap (eV) |
| --- | --- | --- | --- | --- | --- | --- | --- | --- |
| VASP | supercell | pbesol | 300 eV | 60 | one point |  | −274.67242 | 4.321 4.423 5.900 6.209 |
| VASP | supercell | pbesol | 300 eV | 59 | one point | -1 | −266.60342 | 4.178 4.297 5.717 6.004 |
| VASP | supercell | pbesol | 300 eV | 59 | one point | -1 | −266.59430 | 4.199 4.341 5.710 6.040 |
| VASP | supercell | pbesol | 300 eV | 59 | one point | -1 | −266.56671 | 4.170 4.324 5.763 6.016 |
| VASP | supercell | pbesol | 300 eV | 59 | one point | -1 | −266.58448 | 4.152 4.323 5.752 6.020 |
| VASP | supercell | pbesol | 300 eV | 59 | one point | -1 | −266.57356 | 4.168 4.312 5.770 6.006 |
| VASP | supercell | pbesol | 300 eV | 59 | one point | -1 | −266.48427 | 4.174 4.261 5.717 5.967 |
| VASP | supercell | pbesol | 300 eV | 59 | one point | -1 | −266.39589 | 4.193 4.260 5.723 5.962 |
| VASP | supercell | pbesol | 300 eV | 59 | one point | -1 | −266.58707 | 4.209 4.274 5.752 6.023 |
| VASP | supercell | pbesol | 300 eV | 59 | one point | +1 | −275.09878 | 4.052 4.129 4.268 5.759 |
| VASP | supercell | pbesol | 300 eV | 59 | one point | +1 | −275.18355 | 4.062 4.128 4.301 5.808 |
| VASP | supercell | pbesol | 300 eV | 59 | one point | +1 | −275.18959 | 4.050 4.110 4.295 5.792 |
| VASP | supercell | pbesol | 300 eV | 59 | one point |  | −270.90869 | 4.123 4.247 5.758 6.032; 4.065 4.152 4.317 5.769 |
| VASP | supercell | pbesol | 300 eV | 59 | one point |  | −270.91071 | 4.123 4.253 5.761 6.032; 4.067 4.153 4.323 5.773 |
| VASP | supercell | r2scan+rvv10 | 420 eV | 60 | one point |  | −821.25684 | 4.073 4.171 5.974 6.222 |
| VASP | supercell | r2scan+rvv10 | 420 eV | 59 | one point | -1 | −795.59266 | 3.897 4.058 5.813 6.030 |
| VASP | supercell distorted for a carrier | pbesol | 300 eV | 59 | one point | -1 | −266.50514 | 4.180 4.394 5.756 6.024 |
| VASP | supercell distorted for a carrier | pbesol | 300 eV | 59 | one point | -1 | −266.47594 | 4.192 4.392 5.760 6.019 |
| VASP | supercell distorted for a carrier | pbesol | 300 eV | 59 | one point | -1 | −266.46869 | 4.173 4.373 5.753 6.012 |
| VASP | supercell distorted for a carrier | pbesol | 300 eV | 59 | one point | -1 | −266.51288 | 4.179 4.407 5.763 6.021 |
| VASP | supercell | hse06 | 420 eV | 59 | one point | -1 | −288.54168 | 3.480 3.657 6.029 6.265 |
| VASP | supercell | hse06 | 420 eV | 60 | one point |  | −295.93043 | 3.650 3.772 6.187 6.455 |
| VASP | supercell | hse06 | 420 eV | 59 | one point |  | −292.35391 | 3.462 3.536 6.045 6.281; 3.433 3.547 3.956 6.061 |
